# Powder patterns and thermal motion: MnVFeCl8, polymorph S30

DFT here is VASP in r²SCAN+rVV10.

The nominal charges in MnVFeCl8 are Mn +2, V +4, Fe +2 and Cl -1.

Conventional cell of polymorph S30 at 300 K, from DFT's static cell and the learned potential's expansion by zero-point and thermal motion together
| Space group | a (Å) | b | c | α (°) | β | γ |
| --- | --- | --- | --- | --- | --- | --- |
| P1 | 6.174 | 12.923 | 14.295 | 65.3 | 90.1 | 84.8 |

Its highest X-ray peaks from 2θ = 3.1° to 70°, simulated for a wavelength of 1.5406 Å and lines 0.12° wide, each given by the reflection that adds the most at its top, and how far the learned potential's own cell would shift that
| h k l | d (Å) | 2θ (°) | Peak's height (highest = 100) | Shift in 2θ (°) |
| --- | --- | --- | --- | --- |
| 0 2 0 | 5.841 | 15.16 | 100 | 0.03 |
| 1 0 −4 | 2.923 | 30.56 | 26 | 0.12 |
| 1 4 4 | 2.641 | 33.92 | 85 | 0.18 |
| 2 −2 0 | 2.611 | 34.31 | 44 | −0.15 |
| −3 1 4 | 1.785 | 51.12 | 28 | −0.10 |
| 3 2 4 | 1.781 | 51.24 | 17 | −0.07 |

Mean square displacements in S30 at 300 K, in the learned potential (Å²)
| Cl | V | Mn | Fe |
| --- | --- | --- | --- |
| 0.0181 | 0.0137 | 0.0193 | 0.0159 |

Limits and warnings
Texture, absorption, anomalous scattering and diffuse scattering are left out.
The neutron pattern is the nuclei's alone, with no magnetic lines.
For Mn in S30 41% of the rms force isn't harmonic at 600 K, so that element's motion is rough from there.
No separate long-range electric term is added to the phonons, so the splitting of longitudinal from transverse optical modes is missing at Γ and rough near it.
Fluorescence from Fe and Mn would raise the background at this wavelength (copper Kα₁).
